# Thermal expansion and heat capacity: BaTi4Ge8, polymorph S4

BaTi4Ge8 is treated as an alloy, with no charges.

Thermal expansion and heat capacity of polymorph S4, from harmonic phonons in the learned potential
| At 300 K | Value | Error bar | The bar covers |
| --- | --- | --- | --- |
| Volume expansion, first order (10⁻⁶/K) | 36.7 | ±2.3 | supercell, mesh and strain; the two theories; the overall force ratio to DFT |
| Volume expansion, quasi-harmonic over volume (10⁻⁶/K) | 37.9 | ±2.3 | the two theories; the fit's range; the overall force ratio to DFT |
| Grüneisen parameter, αBV/Cv | 1.54 | ±0.08 | supercell, mesh and strain; the two theories; the overall force ratio to DFT |
| Cp (J/(K mol of atoms)) | 23.75 | ±0.05 | supercell, mesh and strain; the expansion's bar |
| Vibrational entropy (J/(K mol of atoms)) | 32.75 | ±0.12 | supercell, mesh and strain; the overall force ratio to DFT |
| Static bulk modulus (GPa) | 88.1 | ±0.9 | supercell, mesh and strain; the overall force ratio to DFT |
| Bulk modulus, quasi-harmonic over volume (GPa) | 84.2 | ±1.0 | the fit's range; the overall force ratio to DFT |
| Cp (J/(g K)) | 0.339 | ±0.001 | supercell, mesh and strain; the expansion's bar |
| Debye temperature of the hot limit, from the mean square frequency (K) | 349 | not calculated | nothing |

Linear expansion of S4 at 300 K, to first order (10⁻⁶/K)
| Run | Along a | Along b | Along c | Least principal value | Middle | Greatest |
| --- | --- | --- | --- | --- | --- | --- |
| Main | 12.1 | 10.1 | 14.5 | 10.1 | 12.1 | 14.5 |
| Repeated with other settings | 12.4 | 9.8 | 15.2 | 9.8 | 12.4 | 15.2 |

Against temperature
| T (K) | Volume expansion, first order (10⁻⁶/K) | Volume expansion, quasi-harmonic over volume (10⁻⁶/K) | Cp, first order (J/(g K)) | Bulk modulus, quasi-harmonic over volume (GPa) |
| --- | --- | --- | --- | --- |
| 100 | 24.3 | 24.5 | 0.218 | 86.6 |
| 200 | 34.0 | 34.8 | 0.312 | 85.4 |
| 300 | 36.7 | 37.9 | 0.339 | 84.2 |
| 400 | 37.7 | 39.4 | 0.351 | 82.9 |
| 600 | 38.5 | 41.1 | 0.363 | 80.4 |
| 900 | 38.8 | 42.8 | 0.373 | 76.7 |

Sources of the error bar on the first-order volume expansion of S4, added in quadrature
| Source | Arithmetic | Change (10⁻⁶/K) |
| --- | --- | --- |
| supercell, mesh and strain | 37.28 − 36.69 | 0.59 |
| the two theories | 37.90 − 36.69 | 1.21 |
| the overall force ratio to DFT | 36.69 × (1.01²/0.97 − 1) | 1.90 |

Limits and warnings
No bar covers anharmonicity beyond the quasi-harmonic level or the functional's error. The test against DFT enters only as overall ratios of the forces in a fixed cell, and strains nothing, so the potential's error can be far over these bars, most of all in the bulk modulus.
Values above room temperature assume that the phase survives. The electrons' heat capacity is left out.

Wall time and hardware
The relaxation and the phonons at rest, under strain and at each volume, with their tests, in the learned potential, for S4 (39 atoms in the cell): 149 s on one H100 and 20 CPU cores, both shared with up to five other calculations.
